# Thermodynamic integration for F1-1: K3Na7Li8Si6O3F36

Its self-consistent runs, the preliminary ones and those for corrections included. Energies and band edges depend on the cutoff and k-points, and different programs and functionals share no zero
| Program | Functional | Cutoff (eV) | Cell | Å³/atom | k-points | Energy (eV) | Pressure (GPa) | Largest force (eV/Å) |
| --- | --- | --- | --- | --- | --- | --- | --- | --- |
| VASP | r2scan+rvv10 | 600 | K3Na7Li8Si6O3F36 | 11.709 | 10 | −454.97525 | 0.027 | 0.0346 |
| VASP | r2scan+rvv10 | 600 | K6Na14Li16Si12O6F72 | 16.543 | 3 | −868.56109 | −1.820 | 7.3498 |
| VASP | r2scan+rvv10 | 600 | K6Na14Li16Si12O6F72 | 15.084 | 3 | −873.23305 | 0.017 | 5.8860 |
| VASP | r2scan+rvv10 | 600 | K6Na14Li16Si12O6F72 | 13.103 | 3 | −888.79421 | −1.343 | 4.0644 |
| VASP | r2scan+rvv10 | 600 | K6Na14Li16Si12O6F72 | 11.715 | 3 | −904.37921 | 0.142 | 3.4801 |
| VASP | r2scan+rvv10 | 600 | K6Na14Li16Si12O6F72 | 12.752 | 3 | −889.22418 | −0.798 | 5.6803 |
| VASP | r2scan+rvv10 | 600 | K6Na14Li16Si12O6F72 | 17.047 | 3 | −872.18780 | 0.371 | 7.7075 |
| VASP | r2scan+rvv10 | 600 | K6Na14Li16Si12O6F72 | 14.910 | 3 | −879.08093 | −1.613 | 6.2326 |
| VASP | r2scan+rvv10 | 600 | K6Na14Li16Si12O6F72 | 12.609 | 3 | −891.17382 | 0.027 | 4.7950 |
| VASP | r2scan+rvv10 | 600 | K6Na14Li16Si12O6F72 | 17.171 | 3 | −868.90864 | −1.231 | 6.1361 |
| VASP | r2scan+rvv10 | 600 | K6Na14Li16Si12O6F72 | 12.753 | 3 | −893.85140 | −1.600 | 4.8343 |
| VASP | r2scan+rvv10 | 600 | K6Na14Li16Si12O6F72 | 11.834 | 3 | −903.39578 | −0.061 | 3.7879 |
| VASP | r2scan+rvv10 | 600 | K6Na14Li16Si12O6F72 | 12.040 | 3 | −898.30810 | −1.072 | 5.0340 |
| VASP | r2scan+rvv10 | 600 | K6Na14Li16Si12O6F72 | 13.087 | 3 | −883.55614 | 0.077 | 6.4270 |
